# Charges and bonding: Mn2Zn3Cu2Ni2Cl18, polymorph S1409

The nominal charges in Mn2Zn3Cu2Ni2Cl18 are Mn +2, Zn +2, Cu +2, Ni +2 and Cl -1.

Charges and bonding of Mn2Zn3Cu2Ni2Cl18 in polymorph S1409
Structure: S1409 (P1), 54 atoms
Spins: parallel, as relaxed; U − J: Mn 1.7 eV, Ni 2.3 eV, Cu 3.3 eV, as calculated in VASP for this composition (for Mn chosen within the range tried to match half of HSE06's gap; for Ni and Cu chosen within the range tried to match HSE06's moment)
Method: Bader basins of the density in r²SCAN+U with rVV10, by critic2

Bader charges (e) and basin volumes (Å³), as each element's mean (± is the change with lighter settings and to HSE06, and at least 0.01)
Mn: +1.44 ± 0.01, nominal charge +2, volume 10.9
Zn: +1.21 ± 0.01, nominal charge +2, volume 10.3
Cu: +1.07 ± 0.01, nominal charge +2, volume 10.3
Ni: +1.17 ± 0.02, nominal charge +2, volume 10.0
Cl: -0.61 ± 0.01, nominal charge -1, volume 26.3, sites from -0.68 to -0.56
Nominal charges are assumed with the formula, for every polymorph alike, and need not be this structure's oxidation states

Hirshfeld charges (e), as each element's mean
Mn +0.20, Zn +0.33, Cu +0.37, Ni +0.16, Cl -0.14

Least density on the line between neighbours (e/Å³), as a mean, with their mean distance and the ELF there
Cu–Cl: 0.36 at 2.45 Å, ELF 0.16
Ni–Cl: 0.35 at 2.41 Å, ELF 0.16
Zn–Cl: 0.34 at 2.46 Å, ELF 0.19
Mn–Cl: 0.31 at 2.52 Å, ELF 0.21

Range of the smooth density's electrostatic energy at the nuclei, among each element's sites (eV; not core levels: no exchange, correlation or one-centre terms)
Mn 0.06, Zn 0.12, Cu 0.14, Ni 0.03, Cl 0.52

Moments of 0.1 μB or more, in spheres (radii Cl 1.03 Å, Mn 1.11 Å, Ni 1.07 Å, Cu 1.03 Å; the spin outside is missed, so projected moments can be larger)
Mn +4.44, +4.44, +4.44, +4.44; Cu +0.68, +0.68, +0.68, +0.68; Ni +1.69, +1.69, +1.69, +1.69; Cl +0.10, +0.11, +0.11, +0.10, +0.11, +0.13, +0.11, +0.11, +0.13

Wall time and hardware
r²SCAN+rVV10+U, self-consistent (for the charges), in VASP at 600 eV, 54 atoms of S1409 (P1), 8 k-points, 332 bands: 3085 s on 16 CPU cores (AMD EPYC)
r²SCAN+rVV10+U, ELF of converged orbitals (for the charges), in VASP at 600 eV, 54 atoms of S1409 (P1), 8 k-points, 332 bands: 31 s on 16 CPU cores (AMD EPYC)
r²SCAN+U, self-consistent (for the charges' error bars), in VASP at 500 eV, 54 atoms of S1409 (P1), 1 k-point, 332 bands: 295 s on 16 CPU cores (AMD EPYC)
HSE06, self-consistent from converged r²SCAN+U orbitals (for the charges' error bars), in VASP at 500 eV, 54 atoms of S1409 (P1), 1 k-point, 304 bands: 689 s on 16 CPU cores (AMD EPYC)
Bader basins in critic2, 54 atoms of S1409 (P1), grid 180×180×216: 31.6 s with 16 CPU threads (AMD EPYC)
Hirshfeld charges in critic2, 54 atoms of S1409 (P1), grid 180×180×216: 29.7 s with 16 CPU threads (AMD EPYC)
